# A search for the easiest sulfiding for F1-1: NaCuAgAuO2

Its self-consistent runs, the preliminary ones and those for corrections included. Energies and band edges depend on the cutoff and k-points, and different programs and functionals share no zero
| Program | Functional | Cutoff (eV) | Cell | Å³/atom | k-points | Energy (eV) | Pressure (GPa) | Largest force (eV/Å) |
| --- | --- | --- | --- | --- | --- | --- | --- | --- |
| VASP | r2scan+rvv10 (spin) | 500 | Ag1Au1 | 17.604 | 24 | −68.32530 |  | 0.0000 |
| VASP | r2scan+rvv10 | 600 | Ag1Au1 | 17.096 | 60 | −68.33997 | −0.060 | 0.0000 |
| VASP | r2scan+rvv10 (spin) | 500 | Ag1Au1 | 17.096 | 120 | −68.32110 |  | 0.0000 |
| VASP | r2scan+rvv10 | 500 | Ag1Au1 | 17.096 | 120 | −68.32110 |  | 0.0000 |
| VASP | r2scan+rvv10 | 600 | Ag1Au1 | 17.096 | 275 | −68.34628 | −0.111 | 0.0000 |
| VASP | r2scan+rvv10 (spin) | 500 | Na1Cu1O2 | 11.529 | 36 | −30.13294 |  | 0.0152 |
| VASP | r2scan+rvv10 | 600 | Na1Cu1O2 | 11.053 | 36 | −30.13879 | −0.179 | 0.0189 |
| VASP | r2scan+rvv10 | 600 | Na1Cu1O2 | 11.053 | 164 | −30.13879 | −0.041 | 0.0183 |
| VASP | r2scan+rvv10 | 600 | Na1Cu1O2 | 11.053 | 134 | −30.13877 | −0.040 | 0.0180 |
| VASP | r2scan+rvv10 | 600 | S1H2 | 650.000 | 1 | −14.82476 | −0.001 | 0.0001 |
| VASP | r2scan+rvv10 | 600 | S1H2 | 650.000 | 1 | −14.82476 | −0.001 | 0.0002 |
| VASP | r2scan+rvv10 | 600 | O1H2 | 650.000 | 1 | −15.06425 | −0.002 | 0.0013 |
| VASP | r2scan+rvv10 | 600 | O1H2 | 650.000 | 1 | −15.06426 | −0.002 | 0.0012 |
| VASP | r2scan+rvv10 (spin) | 500 | Ag3Au1 | 17.578 | 10 | −105.77541 |  | 0.0000 |
| VASP | r2scan+rvv10 | 600 | Ag3Au1 | 17.042 | 10 | −105.95001 | −0.052 | 0.0000 |
| VASP | r2scan+rvv10 (spin) | 500 | Ag3Au1 | 17.042 | 28 | −105.88994 |  | 0.0000 |
| VASP | r2scan+rvv10 | 500 | Ag3Au1 | 17.042 | 28 | −105.88994 |  | 0.0000 |
| VASP | r2scan+rvv10 | 600 | Ag3Au1 | 17.042 | 70 | −105.95685 | −0.148 | 0.0000 |
| VASP | r2scan+rvv10 (spin) | 500 | Cu3Au1 | 13.121 | 10 | −81.07626 |  | 0.0000 |
| VASP | r2scan+rvv10 | 600 | Cu3Au1 | 12.886 | 14 | −81.08016 | 0.013 | 0.0000 |
| VASP | r2scan+rvv10 (spin) | 500 | Cu3Au1 | 12.886 | 28 | −81.22237 |  | 0.0000 |
| VASP | r2scan+rvv10 | 500 | Cu3Au1 | 12.886 | 28 | −81.22237 |  | 0.0000 |
| VASP | r2scan+rvv10 | 600 | Cu3Au1 | 12.886 | 91 | −81.22633 | −0.743 | 0.0000 |
| VASP | r2scan+rvv10 (spin) | 500 | Na4Cu8O8 | 11.892 | 9 | −164.21591 |  | 0.2795 |
| VASP | r2scan+rvv10 (spin) | 600 | Na4Cu8O8 | 11.532 | 9 | −164.24304 | 0.034 | 0.0210 |
| VASP | r2scan+rvv10 (spin) | 600 | Na4Cu8O8 | 11.532 | 30 | −164.24352 | 0.122 | 0.0228 |
| VASP | r2scan+rvv10 | 500 | Na4Cu8O8 | 11.532 | 14 | −163.13847 |  | 0.2043 |
| VASP | r2scan+rvv10 (spin) | 500 | Na4Cu8O8 | 11.532 | 14 | −164.29717 |  | 0.0242 |
| VASP | r2scan+rvv10 (spin) | 500 | Na4Cu8O8 | 11.532 | 14 | −164.30060 |  | 0.0280 |
| VASP | r2scan+rvv10 (spin) | 500 | Na4Cu8O8 | 11.532 | 14 | −164.29842 |  | 0.0260 |
| VASP | r2scan+rvv10 (spin) | 600 | Na4Cu8O8 | 11.532 | 27 | −164.24681 | 0.105 | 0.0234 |
| VASP | r2scan+rvv10 (spin) | 500 | Na4Cu4O4 | 14.900 | 9 | −91.74793 |  | 0.0719 |
| VASP | r2scan+rvv10 | 600 | Na4Cu4O4 | 14.572 | 8 | −91.74405 | 0.034 | 0.0039 |
| VASP | r2scan+rvv10 | 600 | Na4Cu4O4 | 14.572 | 26 | −91.74614 | 0.074 | 0.0057 |
| VASP | r2scan+rvv10 (spin) | 500 | Na4S2O8 | 12.435 | 12 | −103.03082 |  | 0.0555 |
| VASP | r2scan+rvv10 | 600 | Na4S2O8 | 12.143 | 7 | −103.09043 | 0.019 | 0.0029 |
| VASP | r2scan+rvv10 | 600 | Na4S2O8 | 12.143 | 28 | −103.09106 | 0.049 | 0.0031 |
| VASP | r2scan+rvv10 (spin) | 500 | Ag4Au3 | 17.611 | 16 | −224.06840 |  | 0.0350 |
| VASP | r2scan+rvv10 | 600 | Ag4Au3 | 17.110 | 21 | −223.78952 | 0.027 | 0.0051 |
| VASP | r2scan+rvv10 (spin) | 500 | Ag4Au3 | 17.110 | 47 | −223.76349 |  | 0.0635 |
| VASP | r2scan+rvv10 | 500 | Ag4Au3 | 17.110 | 47 | −223.76349 |  | 0.0605 |
| VASP | r2scan+rvv10 | 600 | Ag4Au3 | 17.110 | 83 | −223.83519 | −0.193 | 0.0642 |
| VASP | r2scan+rvv10 (spin) | 500 | Au4Cu6 | 14.053 | 9 | −261.29354 |  | 0.0674 |
| VASP | r2scan+rvv10 | 600 | Au4Cu6 | 13.774 | 12 | −261.33812 | 0.057 | 0.0010 |
| VASP | r2scan+rvv10 (spin) | 500 | Au4Cu6 | 13.774 | 30 | −261.38789 |  | 0.0268 |
| VASP | r2scan+rvv10 | 500 | Au4Cu6 | 13.774 | 30 | −261.38789 |  | 0.0277 |
| VASP | r2scan+rvv10 | 600 | Au4Cu6 | 13.774 | 56 | −261.37887 | 0.369 | 0.0358 |
| VASP | r2scan+rvv10 (spin) | 500 | Na4S2O8 | 12.257 | 12 | −102.99375 |  | 0.0629 |
| VASP | r2scan+rvv10 | 600 | Na4S2O8 | 11.965 | 8 | −103.06006 | 0.069 | 0.0052 |
| VASP | r2scan+rvv10 | 600 | Na4S2O8 | 11.965 | 32 | −103.06058 | 0.066 | 0.0066 |
| VASP | r2scan+rvv10 (spin) | 500 | Ag3Au2 | 17.605 | 18 | −155.34390 |  | 0.0613 |
| VASP | r2scan+rvv10 | 600 | Ag3Au2 | 17.059 | 32 | −155.49618 | −0.209 | 0.0020 |
| VASP | r2scan+rvv10 (spin) | 500 | Ag3Au2 | 17.059 | 82 | −155.42400 |  | 0.0416 |
| VASP | r2scan+rvv10 | 500 | Ag3Au2 | 17.059 | 82 | −155.42400 |  | 0.0441 |
| VASP | r2scan+rvv10 | 600 | Ag3Au2 | 17.059 | 171 | −155.47798 | 0.168 | 0.0396 |
| VASP | r2scan+rvv10 (spin) | 500 | Au2Cu1Ag1 | 16.097 | 18 | −128.32354 |  | 0.0862 |
| VASP | r2scan+rvv10 | 600 | Au2Cu1Ag1 | 15.763 | 24 | −128.35576 | −0.029 | 0.0048 |
| VASP | r2scan+rvv10 | 600 | Au2Cu1Ag1 | 15.753 | 24 | −128.35573 | −0.027 | 0.0009 |
| VASP | r2scan+rvv10 (spin) | 500 | Au2Cu1Ag1 | 15.753 | 50 | −128.38453 |  | 0.0344 |
| VASP | r2scan+rvv10 | 500 | Au2Cu1Ag1 | 15.753 | 50 | −128.38453 |  | 0.0324 |
| VASP | r2scan+rvv10 | 600 | Au2Cu1Ag1 | 15.753 | 165 | −128.43020 | −0.311 | 0.0081 |
| VASP | r2scan+rvv10 (spin) | 500 | Ag2Au1 | 17.565 | 26 | −87.05433 |  | 0.0421 |
| VASP | r2scan+rvv10 | 600 | Ag2Au1 | 17.037 | 31 | −87.17210 | −0.027 | 0.0011 |
| VASP | r2scan+rvv10 (spin) | 500 | Ag2Au1 | 17.037 | 93 | −87.09821 |  | 0.0159 |
| VASP | r2scan+rvv10 | 500 | Ag2Au1 | 17.037 | 93 | −87.09821 |  | 0.0208 |
| VASP | r2scan+rvv10 | 600 | Ag2Au1 | 17.037 | 408 | −87.14942 | 0.165 | 0.0153 |
| VASP | r2scan+rvv10 (spin) | 500 | Ag3Au4 | 17.640 | 16 | −254.74252 |  | 0.0457 |
| VASP | r2scan+rvv10 | 600 | Ag3Au4 | 17.136 | 21 | −254.45115 | −0.026 | 0.0045 |
| VASP | r2scan+rvv10 (spin) | 500 | Ag3Au4 | 17.136 | 47 | −254.42826 |  | 0.0563 |
| VASP | r2scan+rvv10 | 500 | Ag3Au4 | 17.136 | 47 | −254.42827 |  | 0.0562 |
| VASP | r2scan+rvv10 | 600 | Ag3Au4 | 17.136 | 83 | −254.48551 | −0.062 | 0.0377 |

Further known sources of error: the choice of spin order or orbital filling.
